# A search for non-collinear orders for F1-1: AcV9Sn2

Its self-consistent runs, the preliminary ones and those for corrections included. Energies and band edges depend on the cutoff and k-points, and different programs and functionals share no zero
| Program | Functional | Cutoff (eV) | Cell | Å³/atom | k-points | Energy (eV) | Pressure (GPa) | Largest force (eV/Å) |
| --- | --- | --- | --- | --- | --- | --- | --- | --- |
| Our DFT code | r2scan+rvv10 (spin) | 420 | Ac2V18Sn4 | 18.056 | 16 | −108723.12860 | −0.205 | 0.1407 |
| Our DFT code | r2scan+rvv10 (spin) | 420 | Ac1V9Sn2 | 18.056 | 19 | −54361.53382 | −0.258 | 0.0312 |
| Our DFT code | r2scan+rvv10 (spin) | 420 | Ac1V9Sn2 | 18.056 | 19 | −54361.53391 | −0.273 | 0.0347 |
| Our DFT code | r2scan+rvv10 (spin) | 420 | Ac1V9Sn2 | 18.056 | 19 | −54361.13206 | −1.765 | 0.2914 |
| Our DFT code | r2scan+rvv10 (spin) | 420 | Ac1V9Sn2 | 18.056 | 19 | −54361.53382 | −0.290 | 0.0295 |
| Our DFT code | r2scan+rvv10 (spin) | 420 | Ac1V9Sn2 | 18.056 | 19 | −54361.53383 | −0.284 | 0.0323 |
| Our DFT code | r2scan+rvv10 (spin) | 420 | Ac1V9Sn2 | 18.056 | 19 | −54361.53369 | −0.280 | 0.0277 |
| Our DFT code | r2scan+rvv10 (spin) | 420 | Ac2V18Sn4 | 18.056 | 18 | −108722.63952 | −1.256 | 0.1965 |
| Our DFT code | r2scan+rvv10 (spin) | 420 | Ac1V9Sn2 | 18.056 | 19 | −54361.46210 | −0.424 | 0.1610 |
| Our DFT code | r2scan+rvv10 (spin) | 420 | Ac2V18Sn4 | 18.056 | 17 | −108722.67271 | −1.214 | 0.1929 |
| Our DFT code | r2scan+rvv10 (spin) | 420 | Ac1V9Sn2 | 18.056 | 19 | −54361.46209 | −0.425 | 0.1610 |
| Our DFT code | r2scan+rvv10 (spin) | 420 | Ac2V18Sn4 | 18.056 | 18 | −108722.63935 | −1.260 | 0.1956 |
| Our DFT code | r2scan+rvv10 (spin) | 420 | Ac1V9Sn2 | 18.056 | 19 | −54361.53385 | −0.292 | 0.0321 |
| Our DFT code | r2scan+rvv10 (spin) | 420 | Ac1V9Sn2 | 18.056 | 19 | −54361.46193 | −0.426 | 0.1607 |
| Our DFT code | r2scan+rvv10 (non-collinear) | 420 | Ac1V9Sn2 | 18.056 | 19 | −54361.53374 |  |  |
